# HSE06 under pressure for F2-1: Na13Li5Cu4Ag2Cl24

Its self-consistent runs, the preliminary ones and those for corrections included. Energies and band edges depend on the cutoff and k-points, and different programs and functionals share no zero. A gap that is reported also takes in k-points off these meshes
| Program | Functional | Cutoff (eV) | Cell | Å³/atom | k-points | Energy (eV) | Band edges on its mesh (eV) | Pressure (GPa) | Largest force (eV/Å) |
| --- | --- | --- | --- | --- | --- | --- | --- | --- | --- |
| Our DFT code | r2scan+rvv10 | 500 | Na13Li5Ag2Cu4Cl24 | 20.030 | 23 | −88166.76225 | 4.9493 7.2058 | 0.194 | 0.0007 |
| Our DFT code | r2scan+rvv10 | 500 | Na13Li5Ag2Cu4Cl24 | 20.231 | 23 | −88166.75915 | 4.8495 7.0912 | −0.097 | 0.0014 |
| Our DFT code | r2scan+rvv10 | 500 | Na13Li5Ag2Cu4Cl24 | 20.231 | 23 | −88166.75701 | 4.8644 7.0790 | −0.107 | 0.0010 |
| Our DFT code | r2scan+rvv10 | 500 | Na13Li5Ag2Cu4Cl24 | 20.231 | 23 | −88166.76014 | 4.8553 7.0885 | −0.104 | 0.0008 |
| Our DFT code | r2scan+rvv10 | 500 | Na13Li5Ag2Cu4Cl24 | 20.030 | 23 | −88166.75348 | 4.9444 7.2090 | 0.198 | 0.0008 |
| Our DFT code | r2scan+rvv10 | 500 | Na13Li5Ag2Cu4Cl24 | 20.030 | 23 | −88166.74990 | 4.9468 7.2109 | 0.198 | 0.0014 |
| Our DFT code | r2scan+rvv10 | 500 | Na13Li5Ag2Cu4Cl24 | 20.030 | 23 | −88166.75417 | 4.9481 7.2115 | 0.197 | 0.0020 |
| Our DFT code | r2scan+rvv10 | 500 | Na13Li5Ag2Cu4Cl24 | 19.634 | 23 | −88166.70167 | 5.1391 7.4481 | 0.839 | 0.0014 |
| Our DFT code | r2scan+rvv10 | 500 | Na13Li5Ag2Cu4Cl24 | 20.435 | 23 | −88166.74974 | 4.7648 6.9689 | −0.388 | 0.0020 |
| Our DFT code | hse06 | 500 | Na13Li5Ag2Cu4Cl24 | 20.030 | 6 | −88030.88127 | 3.8960 7.4590 |  |  |
| Our DFT code | r2scan+rvv10 | 500 | Na13Li5Ag2Cu4Cl24 | 19.634 | 7 | −88166.70149 | 5.1299 7.4481 |  |  |
| Our DFT code | r2scan+rvv10 | 500 | Na13Li5Ag2Cu4Cl24 | 20.030 | 7 | −88166.76210 | 4.9353 7.2058 |  |  |
| Our DFT code | r2scan+rvv10 | 500 | Na13Li5Ag2Cu4Cl24 | 20.435 | 7 | −88166.74960 | 4.7502 6.9689 |  |  |
| Our DFT code | hse06 | 500 | Na13Li5Ag2Cu4Cl24 | 19.634 | 6 | −88030.64624 | 4.0808 7.7050 |  |  |
| Our DFT code | hse06 | 500 | Na13Li5Ag2Cu4Cl24 | 20.030 | 6 | −88030.88823 | 3.8961 7.4622 |  |  |
| Our DFT code | hse06 | 500 | Na13Li5Ag2Cu4Cl24 | 20.435 | 6 | −88031.05749 | 3.7157 7.2251 |  |  |
